# Thermal expansion and heat capacity: Na9CaCu9Hg6Pd2Br36, polymorph S11

The nominal charges in Na9CaCu9Hg6Pd2Br36 are Na +1, Ca +2, Cu +1, Hg +2, Pd +2 and Br -1.

Thermal expansion and heat capacity of polymorph S11, from harmonic phonons in the learned potential
| At 300 K | Value | Error bar | The bar covers |
| --- | --- | --- | --- |
| Volume expansion, first order (10⁻⁶/K) | 87.8 | ±11.3 | supercell, mesh and strain; the two theories |
| Volume expansion, quasi-harmonic over volume (10⁻⁶/K) | 99.0 | ±16.5 | the two theories; the fit's range |
| Grüneisen parameter, αBV/Cv | 1.01 | ±0.13 | supercell, mesh and strain; the two theories |
| Cp (J/(K mol of atoms)) | 24.87 | ±0.17 | supercell, mesh and strain; the expansion's bar |
| Vibrational entropy (J/(K mol of atoms)) | 47.24 | ±0.09 | supercell, mesh and strain |
| Static bulk modulus (GPa) | 16.9 | ±0.1 | supercell, mesh and strain |
| Bulk modulus, quasi-harmonic over volume (GPa) | 14.2 | ±1.0 | the fit's range |
| Cp (J/(g K)) | 0.307 | ±0.002 | supercell, mesh and strain; the expansion's bar |
| Debye temperature of the hot limit, from the mean square frequency (K) | 235 | not calculated | nothing |

Linear expansion of S11 at 300 K, to first order (10⁻⁶/K)
| Run | Along a | Along b | Along c | Least principal value | Middle | Greatest |
| --- | --- | --- | --- | --- | --- | --- |
| Main | 22.6 | 37.9 | 20.8 | 16.7 | 28.2 | 42.9 |
| Repeated with other settings | 24.1 | 38.3 | 19.6 | 16.4 | 27.8 | 42.2 |

Against temperature
| T (K) | Volume expansion, first order (10⁻⁶/K) | Volume expansion, quasi-harmonic over volume (10⁻⁶/K) | Cp, first order (J/(g K)) | Bulk modulus, quasi-harmonic over volume (GPa) |
| --- | --- | --- | --- | --- |
| 100 | 74.1 | 76.2 | 0.246 | 16.1 |
| 200 | 85.2 | 91.6 | 0.293 | 15.2 |
| 300 | 87.8 | 99.0 | 0.307 | 14.2 |
| 400 | 88.7 | 105.3 | 0.313 | 13.3 |
| 600 | 89.4 | 118.9 | 0.322 | 11.5 |

Sources of the error bar on the first-order volume expansion of S11, added in quadrature
| Source | Arithmetic | Change (10⁻⁶/K) |
| --- | --- | --- |
| supercell, mesh and strain | 86.41 − 87.76 | −1.35 |
| the two theories | 98.97 − 87.76 | 11.21 |

Limits and warnings
No bar covers anharmonicity beyond the quasi-harmonic level or the functional's error.
For these phonons DFT's structure of S11 was relaxed afresh in the learned potential, which changed it by 1.3% in volume and up to 0.61 Å in an atom's place. The phonons are those of the result, which can differ from the search's structure too.
In S11 98% of the rms force at 300 K isn't harmonic, so its values at that temperature and above are rough.
For Cu in S11 51% of the rms force isn't harmonic at 100 K, so that element's motion is rough from there.
No separate long-range electric term is added to the phonons, so the splitting of longitudinal from transverse optical modes is missing at Γ and rough near it.
Values above room temperature assume that the phase survives.

Wall time and hardware
The relaxation and the phonons at rest, under strain and at each volume, with their tests, in the learned potential, for S11 (63 atoms in the cell): 38 s on one H100 and 20 CPU cores, both shared with up to five other calculations.


The route over volume fits a parabola to the phonons' free energy and entropy. On the same volumes, other polynomials give:
| T (K) | Fit | Volume expansion (10⁻⁶/K) | Bulk modulus (GPa) |
| --- | --- | --- | --- |
| 600 | Parabola, as above | 118.9 | 11.5 |
| 600 | Cubic | 80.8 | 16.1 |
| 600 | Quartic | 43.1 | 29.9 |
So these quasi-harmonic values hang on the fit's order, which no bar covers. The higher orders also follow the noise more, so they
  don't replace the parabola's.